# A swap for F2-1: Mn2Zn3Cu2Ni2Cl18

Its self-consistent runs, the preliminary ones and those for corrections included. Energies and band edges depend on the cutoff and k-points, and different programs and functionals share no zero. A gap that is reported also takes in k-points off these meshes
| Program | Functional | Cutoff (eV) | Cell | Å³/atom | k-points | Energy (eV) | Band edges on its mesh (eV) | Pressure (GPa) | Largest force (eV/Å) |
| --- | --- | --- | --- | --- | --- | --- | --- | --- | --- |
| Our DFT code | r2scan+rvv10 (spin) | 500 | Cu4Zn6Ni4Mn4Cl36 | 20.928 | 7 | −124506.37314 | 4.5866 5.1740 | 0.036 | 0.0991 |
| Our DFT code | r2scan+rvv10 (spin) | 500 | Cu4Zn6Ni4Mn4Cl36 | 20.971 | 13 | −124506.37804 | 4.5701 5.1516 | 0.000 | 0.0012 |
| Our DFT code | r2scan+rvv10 (spin) | 500 | Cu4Zn6Ni4Mn4Cl36 | 20.971 | 28 | −124506.37804 | 4.5702 5.1504 | 0.000 | 0.0012 |
| Our DFT code | r2scan+rvv10 (spin) | 500 | Cu4Zn6Ni4Mn4Cl36 | 20.971 | 20 | −124506.37809 | 4.5716 5.1504 | 0.000 | 0.0012 |
| Our DFT code | r2scan+rvv10 (spin) | 500 | Mn8Cu8Zn12Ni8Cl72 | 20.971 | 4 | −249012.49362 |  | −0.041 | 0.0167 |
| Our DFT code | r2scan+rvv10 (spin) | 500 | Mn8Cu8Zn12Ni8Cl72 | 20.971 | 4 | −249012.47456 |  | −0.032 | 0.0410 |
| Our DFT code | r2scan+rvv10 (spin) | 500 | Mn8Cu8Zn12Ni8Cl72 | 20.971 | 4 | −249012.47735 |  | −0.041 | 0.0510 |
| Our DFT code | r2scan+rvv10 (spin) | 500 | Mn8Cu8Zn12Ni8Cl72 | 20.971 | 4 | −249012.49361 |  | −0.041 | 0.0168 |
| Our DFT code | r2scan+rvv10 (spin) | 500 | Cu8Mn8Zn12Ni8Cl72 | 20.971 | 4 | −249012.59012 |  | −0.007 | 0.0127 |
| Our DFT code | r2scan+rvv10 (spin) | 500 | Cu8Mn8Zn12Ni8Cl72 | 20.971 | 4 | −249012.57269 |  | 0.001 | 0.1214 |
| Our DFT code | r2scan+rvv10 (spin) | 500 | Cu8Mn8Zn12Ni8Cl72 | 20.971 | 4 | −249012.57007 |  | −0.005 | 0.0671 |
| Our DFT code | r2scan+rvv10 (spin) | 500 | Cu8Mn8Zn12Ni8Cl72 | 20.971 | 4 | −249012.57921 |  | −0.018 | 0.0048 |
| Our DFT code | r2scan+rvv10 (spin) | 500 | Cu8Mn8Zn12Ni8Cl72 | 20.971 | 4 | −249012.54344 |  | −0.004 | 0.0949 |
| Our DFT code | r2scan+rvv10 (spin) | 500 | Cu8Mn8Zn12Ni8Cl72 | 20.971 | 4 | −249012.52442 |  | −0.007 | 0.0956 |
| Our DFT code | r2scan+rvv10 (spin) | 500 | Cu4Zn6Ni4Mn4Cl36 | 20.971 | 19 | −124506.37809 | 4.5706 5.1502 | 0.000 | 0.0012 |
| Our DFT code | r2scan+rvv10 (spin) | 500 | Cu4Zn6Ni4Mn4Cl36 | 20.971 | 20 | −124506.37809 | 4.5717 5.1504 |  |  |
| Our DFT code | r2scan+rvv10 (spin) | 500 | Cu4Zn6Ni4Mn4Cl36 | 20.971 | 7 | −124506.37802 | 4.5723 5.1508 | 0.000 | 0.0012 |
| Our DFT code | r2scan+rvv10 (spin) | 500 | Cu8Mn8Zn12Ni8Cl72 | 20.971 | 10 | −249012.59021 |  | −0.007 | 0.0127 |
| Our DFT code | r2scan+rvv10 (spin) | 500 | Cu8Mn8Zn12Ni8Cl72 | 20.971 | 10 | −249012.57933 |  | −0.018 | 0.0050 |
| Our DFT code | r2scan+rvv10 (spin) | 500 | Mn8Cu8Zn12Ni8Cl72 | 20.971 | 10 | −249012.49382 |  | −0.041 | 0.0168 |
| Our DFT code | r2scan+rvv10 (spin) | 500 | Cu8Zn12Ni8Mn8Cl72 | 20.971 | 4 | −249012.75590 | 4.5718 5.1507 | 0.001 | 0.0075 |
